# A search for the first reaction for S40: Na2Li2TiSiF12

Its self-consistent runs, the preliminary ones and those for corrections included. Energies and band edges depend on the cutoff and k-points, and different programs and functionals share no zero
| Program | Functional | Cutoff (eV) | Cell | Å³/atom | k-points | Energy (eV) | Pressure (GPa) | Largest force (eV/Å) |
| --- | --- | --- | --- | --- | --- | --- | --- | --- |
| VASP | r2scan+rvv10 (spin) | 500 | Li4Ti2F12 | 10.523 | 9 | −143.53589 |  | 0.0385 |
| VASP | r2scan+rvv10 | 600 | Li4Ti2F12 | 10.349 | 6 | −143.55449 | −0.008 | 0.0038 |
| VASP | r2scan+rvv10 | 600 | Li4Ti2F12 | 10.349 | 18 | −143.55454 | −0.084 | 0.0045 |
| VASP | r2scan+rvv10 (spin) | 500 | Li6Si3F18 | 9.631 | 10 | −193.22215 |  | 0.0430 |
| VASP | r2scan+rvv10 | 600 | Li6Si3F18 | 9.460 | 6 | −193.21027 | −0.025 | 0.0088 |
| VASP | r2scan+rvv10 | 600 | Li6Si3F18 | 9.460 | 19 | −193.21031 | −0.156 | 0.0083 |
| VASP | r2scan+rvv10 (spin) | 500 | Na6Ti3F18 | 13.632 | 6 | −209.46399 |  | 0.0530 |
| VASP | r2scan+rvv10 | 600 | Na6Ti3F18 | 13.264 | 3 | −209.42937 | 0.018 | 0.0052 |
| VASP | r2scan+rvv10 | 600 | Na6Ti3F18 | 13.264 | 14 | −209.43341 | 0.083 | 0.0051 |
| VASP | r2scan+rvv10 | 600 | O1H2 | 650.000 | 1 | −15.06426 | −0.002 | 0.0012 |
| VASP | r2scan+rvv10 | 600 | O1H2 | 650.000 | 1 | −15.06427 | −0.002 | 0.0012 |
| VASP | r2scan+rvv10 (spin) | 500 | H24O12 | 7.553 | 6 | −189.25167 |  | 0.1471 |
| VASP | r2scan+rvv10 | 600 | H24O12 | 7.623 | 6 | −189.36414 | 0.038 | 0.0126 |
| VASP | r2scan+rvv10 | 600 | H24O12 | 7.623 | 16 | −189.36403 | −0.232 | 0.0127 |
| VASP | r2scan+rvv10 (spin) | 500 | H24O12 | 7.799 | 6 | −189.14530 |  | 0.1302 |
| VASP | r2scan+rvv10 | 600 | H24O12 | 7.701 | 6 | −189.29033 | 0.054 | 0.0072 |
| VASP | r2scan+rvv10 | 600 | H24O12 | 7.701 | 18 | −189.29000 | −0.189 | 0.0077 |
| VASP | r2scan+rvv10 (spin) | 500 | H8O4 | 6.227 | 12 | −63.04217 |  | 0.1829 |
| VASP | r2scan+rvv10 | 600 | H8O4 | 6.064 | 12 | −63.09340 | 0.126 | 0.0226 |
| VASP | r2scan+rvv10 | 600 | H8O4 | 6.064 | 40 | −63.09294 | −0.169 | 0.0225 |
| VASP | r2scan+rvv10 (spin) | 500 | Li1F1 | 8.176 | 20 | −13.27824 |  | 0.0000 |
| VASP | r2scan+rvv10 | 600 | Li1F1 | 7.865 | 16 | −13.28396 | 0.098 | 0.0000 |
| VASP | r2scan+rvv10 | 600 | Li1F1 | 7.865 | 56 | −13.28395 | −0.220 | 0.0000 |
| VASP | r2scan+rvv10 (spin) | 500 | Si3O6 | 12.652 | 13 | −88.07432 |  | 0.0494 |
| VASP | r2scan+rvv10 | 600 | Si3O6 | 12.206 | 7 | −88.09408 | −0.076 | 0.0245 |
| VASP | r2scan+rvv10 | 600 | Si3O6 | 12.206 | 27 | −88.09413 | −0.072 | 0.0242 |
| VASP | r2scan+rvv10 (spin) | 500 | Si2H28O12F12 | 7.890 | 7 | −304.59327 |  | 0.1660 |
| VASP | r2scan+rvv10 | 600 | Si2H28O12F12 | 7.689 | 5 | −304.64160 | −0.039 | 0.0296 |
| VASP | r2scan+rvv10 | 600 | Si2H28O12F12 | 7.689 | 24 | −304.64340 | −0.283 | 0.0282 |
| VASP | r2scan+rvv10 (spin) | 500 | Na6Li2Ti4F24 | 12.930 | 6 | −281.24898 |  | 0.0505 |
| VASP | r2scan+rvv10 | 600 | Na6Li2Ti4F24 | 12.587 | 3 | −281.21520 | 0.011 | 0.0094 |
| VASP | r2scan+rvv10 | 600 | Na6Li2Ti4F24 | 12.587 | 12 | −281.22526 | 0.100 | 0.0095 |
